# A search for the first reaction for F1-1: LiInAgAuI6

Its self-consistent runs, the preliminary ones and those for corrections included. Energies and band edges depend on the cutoff and k-points, and different programs and functionals share no zero
| Program | Functional | Cutoff (eV) | Cell | Å³/atom | k-points | Energy (eV) | Pressure (GPa) | Largest force (eV/Å) |
| --- | --- | --- | --- | --- | --- | --- | --- | --- |
| VASP | r2scan+rvv10 (spin) | 500 | Li1I1 | 26.575 | 10 | −31.13830 |  | 0.0000 |
| VASP | r2scan+rvv10 | 600 | Li1I1 | 26.802 | 8 | −31.13117 | −0.007 | 0.0000 |
| VASP | r2scan+rvv10 | 600 | Li1I1 | 26.802 | 20 | −31.14551 | −0.154 | 0.0000 |
| VASP | r2scan+rvv10 (spin) | 500 | Au2Ag2I8 | 33.120 | 6 | −332.74737 |  | 0.1972 |
| VASP | r2scan+rvv10 | 600 | Au2Ag2I8 | 33.364 | 6 | −332.82670 | 0.016 | 0.0103 |
| VASP | r2scan+rvv10 | 600 | Au2Ag2I8 | 33.364 | 26 | −332.74585 | 0.071 | 0.0742 |
| VASP | r2scan+rvv10 (spin) | 500 | Au2Ag2I8 | 33.364 | 14 | −332.69211 |  | 0.0684 |
| VASP | r2scan+rvv10 | 500 | Au2Ag2I8 | 33.364 | 14 | −332.69211 |  | 0.0691 |
| VASP | r2scan+rvv10 (spin) | 500 | Au2Ag2I8 | 33.364 | 14 | −332.69211 |  | 0.0688 |
| VASP | r2scan+rvv10 (spin) | 500 | Au2Ag2I8 | 33.364 | 14 | −332.69211 |  | 0.0687 |
| VASP | r2scan+rvv10 | 600 | Au2Ag2I8 | 33.364 | 42 | −332.74704 | 0.070 | 0.0721 |
| VASP | r2scan+rvv10 (spin) | 500 | In1Ag1I4 | 42.815 | 5 | −141.28781 |  | 0.0257 |
| VASP | r2scan+rvv10 | 600 | In1Ag1I4 | 40.975 | 5 | −141.33024 | −0.001 | 0.0044 |
| VASP | r2scan+rvv10 | 600 | In1Ag1I4 | 40.975 | 14 | −141.37982 | −0.116 | 0.0291 |
| VASP | r2scan+rvv10 (spin) | 500 | Li4In4I16 | 40.375 | 4 | −515.31622 |  | 0.0679 |
| VASP | r2scan+rvv10 | 600 | Li4In4I16 | 38.089 | 3 | −515.47320 | 0.016 | 0.0076 |
| VASP | r2scan+rvv10 | 600 | Li4In4I16 | 38.089 | 11 | −515.50469 | −0.021 | 0.0137 |
| VASP | r2scan+rvv10 | 600 | O1H2 | 650.000 | 1 | −15.06426 | −0.002 | 0.0012 |
| VASP | r2scan+rvv10 (spin) | 500 | H24O12 | 7.553 | 6 | −189.25167 |  | 0.1471 |
| VASP | r2scan+rvv10 | 600 | H24O12 | 7.623 | 6 | −189.36404 | 0.038 | 0.0118 |
| VASP | r2scan+rvv10 | 600 | H24O12 | 7.623 | 16 | −189.36405 | −0.232 | 0.0119 |
| VASP | r2scan+rvv10 (spin) | 500 | H24O12 | 7.799 | 6 | −189.14530 |  | 0.1302 |
| VASP | r2scan+rvv10 | 600 | H24O12 | 7.701 | 6 | −189.29032 | 0.011 | 0.0062 |
| VASP | r2scan+rvv10 | 600 | H24O12 | 7.701 | 18 | −189.29003 | −0.193 | 0.0065 |
| VASP | r2scan+rvv10 (spin) | 500 | H8O4 | 6.227 | 12 | −63.04217 |  | 0.1829 |
| VASP | r2scan+rvv10 | 600 | H8O4 | 6.065 | 12 | −63.09342 | 0.128 | 0.0228 |
| VASP | r2scan+rvv10 | 600 | H8O4 | 6.065 | 40 | −63.09322 | −0.156 | 0.0229 |
| VASP | r2scan+rvv10 (spin) | 500 | Li2H4I2O2 | 15.446 | 12 | −94.25833 |  | 0.2429 |
| VASP | r2scan+rvv10 | 600 | Li2H4I2O2 | 15.244 | 10 | −94.31160 | −0.050 | 0.0055 |
| VASP | r2scan+rvv10 | 600 | Li2H4I2O2 | 15.244 | 36 | −94.31733 | −0.168 | 0.0068 |
| VASP | r2scan+rvv10 (spin) | 500 | In2I6 | 41.817 | 10 | −195.37711 |  | 0.0607 |
| VASP | r2scan+rvv10 | 600 | In2I6 | 39.795 | 6 | −195.40604 | 0.000 | 0.0164 |
| VASP | r2scan+rvv10 | 600 | In2I6 | 39.795 | 24 | −195.42693 | −0.039 | 0.0298 |
| VASP | r2scan+rvv10 (spin) | 500 | Ag4I8Au4 | 33.520 | 5 | −469.94267 |  | 0.1003 |
| VASP | r2scan+rvv10 | 600 | Ag4I8Au4 | 32.495 | 5 | −470.12085 | 0.017 | 0.0044 |
| VASP | r2scan+rvv10 | 600 | Ag4I8Au4 | 32.495 | 12 | −470.20403 | −0.101 | 0.0159 |
| VASP | r2scan+rvv10 (spin) | 500 | Li2H4I2O2 | 15.751 | 14 | −94.23590 |  | 0.4994 |
| VASP | r2scan+rvv10 | 600 | Li2H4I2O2 | 15.196 | 10 | −94.31182 | −0.040 | 0.0199 |
| VASP | r2scan+rvv10 | 600 | Li2H4I2O2 | 15.196 | 46 | −94.31720 | −0.128 | 0.0205 |
| VASP | r2scan+rvv10 (spin) | 500 | Li2H8I2O4 | 13.041 | 19 | −126.16071 |  | 0.1780 |
| VASP | r2scan+rvv10 | 600 | Li2H8I2O4 | 12.703 | 10 | −126.24871 | −0.010 | 0.0165 |
| VASP | r2scan+rvv10 | 600 | Li2H8I2O4 | 12.703 | 61 | −126.24998 | −0.126 | 0.0170 |
